# A search for the easiest hydrolysis for F1-1: Ba12Mg7Be2As6Cl24

Its self-consistent runs, the preliminary ones and those for corrections included. Energies and band edges depend on the cutoff and k-points, and different programs and functionals share no zero
| Program | Functional | Cutoff (eV) | Cell | Å³/atom | k-points | Energy (eV) | Pressure (GPa) | Largest force (eV/Å) |
| --- | --- | --- | --- | --- | --- | --- | --- | --- |
| VASP | r2scan+rvv10 (spin) | 500 | Mg24As16 | 23.670 | 3 | −356.75130 |  | 0.0248 |
| VASP | r2scan+rvv10 | 600 | Mg24As16 | 23.324 | 3 | −356.80963 | 0.010 | 0.0025 |
| VASP | r2scan+rvv10 | 600 | Mg24As16 | 23.324 | 4 | −356.83126 | 0.024 | 0.0031 |
| VASP | r2scan+rvv10 (spin) | 500 | Ba4Cl8 | 29.701 | 8 | −191.42531 |  | 0.0569 |
| VASP | r2scan+rvv10 | 600 | Ba4Cl8 | 28.907 | 6 | −191.47069 | 0.034 | 0.0091 |
| VASP | r2scan+rvv10 | 600 | Ba4Cl8 | 28.907 | 18 | −191.47476 | 0.089 | 0.0081 |
| VASP | r2scan+rvv10 (spin) | 500 | Mg1Be2As2 | 15.918 | 12 | −43.49693 |  | 0.1117 |
| VASP | r2scan+rvv10 | 600 | Mg1Be2As2 | 15.760 | 12 | −43.50403 | −0.032 | 0.0061 |
| VASP | r2scan+rvv10 | 600 | Mg1Be2As2 | 15.760 | 38 | −43.55583 | −0.034 | 0.0327 |
| VASP | r2scan+rvv10 | 600 | O1H2 | 650.000 | 1 | −15.06425 | −0.002 | 0.0013 |
| VASP | r2scan+rvv10 | 600 | O1H2 | 650.000 | 1 | −15.06426 | −0.002 | 0.0012 |
| VASP | r2scan+rvv10 | 600 | Cl1H1 | 975.000 | 1 | −10.09777 | −0.000 | 0.0006 |
| VASP | r2scan+rvv10 | 600 | Cl1H1 | 975.000 | 1 | −10.09772 | −0.000 | 0.0006 |
| VASP | r2scan+rvv10 (spin) | 500 | Mg4As16 | 23.231 | 6 | −251.03843 |  | 0.0414 |
| VASP | r2scan+rvv10 | 600 | Mg4As16 | 23.083 | 3 | −250.95055 | −0.075 | 0.0017 |
| VASP | r2scan+rvv10 | 600 | Mg4As16 | 23.083 | 12 | −251.03889 | 0.020 | 0.0274 |
| VASP | r2scan+rvv10 (spin) | 500 | Be2O2 | 6.847 | 24 | −32.26271 |  | 0.0221 |
| VASP | r2scan+rvv10 | 600 | Be2O2 | 6.851 | 21 | −32.26701 | −0.002 | 0.0005 |
| VASP | r2scan+rvv10 | 600 | Be2O2 | 6.851 | 64 | −32.26726 | −0.002 | 0.0002 |
| VASP | r2scan+rvv10 (spin) | 500 | Mg1O1 | 9.263 | 16 | −15.89598 |  | 0.0000 |
| VASP | r2scan+rvv10 | 600 | Mg1O1 | 9.173 | 16 | −15.89379 | 0.041 | 0.0000 |
| VASP | r2scan+rvv10 | 600 | Mg1O1 | 9.173 | 47 | −15.89402 | 0.042 | 0.0000 |
| VASP | r2scan+rvv10 (spin) | 500 | Ba1Mg2As2 | 27.092 | 9 | −69.74218 |  | 0.0239 |
| VASP | r2scan+rvv10 | 600 | Ba1Mg2As2 | 26.669 | 7 | −69.77014 | 0.066 | 0.0011 |
| VASP | r2scan+rvv10 | 600 | Ba1Mg2As2 | 26.669 | 28 | −69.78934 | 0.011 | 0.0052 |
